# A search for the first reaction for F1-1: Ba12Mg7Be2As6Cl24

Its self-consistent runs, the preliminary ones and those for corrections included. Energies and band edges depend on the cutoff and k-points, and different programs and functionals share no zero
| Program | Functional | Cutoff (eV) | Cell | Å³/atom | k-points | Energy (eV) | Pressure (GPa) | Largest force (eV/Å) |
| --- | --- | --- | --- | --- | --- | --- | --- | --- |
| VASP | r2scan+rvv10 (spin) | 500 | Mg24As16 | 23.670 | 3 | −356.75130 |  | 0.0248 |
| VASP | r2scan+rvv10 | 600 | Mg24As16 | 23.324 | 3 | −356.80963 | 0.010 | 0.0025 |
| VASP | r2scan+rvv10 | 600 | Mg24As16 | 23.324 | 4 | −356.83126 | 0.024 | 0.0031 |
| VASP | r2scan+rvv10 (spin) | 500 | Ba4Cl8 | 29.701 | 8 | −191.42531 |  | 0.0569 |
| VASP | r2scan+rvv10 | 600 | Ba4Cl8 | 28.907 | 6 | −191.47069 | 0.034 | 0.0091 |
| VASP | r2scan+rvv10 | 600 | Ba4Cl8 | 28.907 | 18 | −191.47476 | 0.089 | 0.0081 |
| VASP | r2scan+rvv10 (spin) | 500 | Mg1Be2As2 | 15.918 | 12 | −43.49693 |  | 0.1117 |
| VASP | r2scan+rvv10 | 600 | Mg1Be2As2 | 15.760 | 12 | −43.50403 | −0.032 | 0.0061 |
| VASP | r2scan+rvv10 | 600 | Mg1Be2As2 | 15.760 | 38 | −43.55583 | −0.034 | 0.0327 |
| VASP | r2scan+rvv10 | 600 | O1H2 | 650.000 | 1 | −15.06425 | −0.002 | 0.0013 |
| VASP | r2scan+rvv10 | 600 | O1H2 | 650.000 | 1 | −15.06426 | −0.002 | 0.0012 |
| VASP | r2scan+rvv10 (spin) | 500 | H24O12 | 7.553 | 6 | −189.25167 |  | 0.1471 |
| VASP | r2scan+rvv10 | 600 | H24O12 | 7.623 | 6 | −189.36404 | 0.038 | 0.0118 |
| VASP | r2scan+rvv10 | 600 | H24O12 | 7.623 | 16 | −189.36341 | −0.243 | 0.0126 |
| VASP | r2scan+rvv10 (spin) | 500 | H24O12 | 7.799 | 6 | −189.14530 |  | 0.1302 |
| VASP | r2scan+rvv10 | 600 | H24O12 | 7.701 | 6 | −189.29032 | 0.011 | 0.0062 |
| VASP | r2scan+rvv10 | 600 | H24O12 | 7.701 | 18 | −189.29003 | −0.193 | 0.0065 |
| VASP | r2scan+rvv10 (spin) | 500 | H8O4 | 6.227 | 12 | −63.04217 |  | 0.1829 |
| VASP | r2scan+rvv10 | 600 | H8O4 | 6.064 | 12 | −63.09340 | 0.126 | 0.0226 |
| VASP | r2scan+rvv10 | 600 | H8O4 | 6.064 | 40 | −63.09294 | −0.169 | 0.0225 |
| VASP | r2scan+rvv10 (spin) | 500 | Mg4As16 | 23.231 | 6 | −251.03843 |  | 0.0414 |
| VASP | r2scan+rvv10 | 600 | Mg4As16 | 23.083 | 3 | −250.95055 | −0.075 | 0.0017 |
| VASP | r2scan+rvv10 | 600 | Mg4As16 | 23.083 | 12 | −251.03889 | 0.020 | 0.0274 |
| VASP | r2scan+rvv10 (spin) | 500 | Be2O2 | 6.847 | 24 | −32.26271 |  | 0.0221 |
| VASP | r2scan+rvv10 | 600 | Be2O2 | 6.851 | 21 | −32.26701 | −0.002 | 0.0005 |
| VASP | r2scan+rvv10 | 600 | Be2O2 | 6.851 | 64 | −32.26726 | −0.002 | 0.0002 |
| VASP | r2scan+rvv10 (spin) | 500 | Mg1O1 | 9.263 | 16 | −15.89598 |  | 0.0000 |
| VASP | r2scan+rvv10 | 600 | Mg1O1 | 9.173 | 16 | −15.89379 | 0.041 | 0.0000 |
| VASP | r2scan+rvv10 | 600 | Mg1O1 | 9.173 | 47 | −15.89402 | 0.042 | 0.0000 |
